# Thermal conductivity of the lattice: TiSi3PbSe9, polymorph S59

The nominal charges in TiSi3PbSe9 are Ti +4, Si +4, Pb +2 and Se -2.

Thermal conductivity of the lattice of polymorph S59, from three-phonon and isotope scattering in the learned potential (phono3py, relaxation times, with the terms between branches)
| T (K) | Mean over directions (W/(m K)) | Share from coherence between branches |
| --- | --- | --- |
| 100 | 2.07 | 8% |
| 200 | 1.48 | 15% |
| 300 | 1.18 | 21% |
| 600 | 0.776 | 33% |
| 900 | 0.615 | 41% |

At 300 K, in W/(m K)
| Mean | Error bar | Along a | Along b | Along c | Mean with 30 nm grains |
| --- | --- | --- | --- | --- | --- |
| 1.2 | ±0.3 | 1.19 | 2.12 | 0.601 | 0.948 |

Sources of the error bar of S59, added in quadrature
| Source | Arithmetic | Change (W/(m K)) |
| --- | --- | --- |
| Mesh, carried on to an endless one | (1.178 − 1.105)/(∛(160/72) − 1) | 0.239 |
| Range of the constants | 1.181 − 1.105 | 0.076 |

Diffusivity κ/C and effusivity √(κC) of S59, from the mean conductivity and the harmonic heat capacity
| T (K) | κ (W/(m K)) | C (MJ/(m³ K)) | Diffusivity (mm²/s) | Effusivity (W √s/(m² K)) |
| --- | --- | --- | --- | --- |
| 100 | 2.07 | 0.912 | 2.27 | 1370 |
| 300 | 1.18 | 1.36 | 0.866 | 1270 |
| 600 | 0.776 | 1.46 | 0.531 | 1070 |

The modes of S59 at 300 K, with medians weighted by the heat carried as particles
| Median frequency (THz) | Speed (km/s) | Lifetime (ps) | Mean free path (nm) |
| --- | --- | --- | --- |
| 4.5 | 2.05 | 5.0 | 10.0 |

Anharmonicity of S59
| T (K) | Width ÷ frequency, capped at 100%, mean by heat capacity | Heat capacity in overdamped modes | Anharmonic share of the rms force |
| --- | --- | --- | --- |
| 100 | 1.1% | 0.0% | 16% |
| 300 | 2.7% | 0.0% | 27% |
| 600 | 5.3% | 0.0% | 38% |

Limits and warnings
The bar is the mean's alone, and covers the mesh and the range of the third-order constants, but those constants weren't tested against DFT for S59. It doesn't cover the harmonic supercell's size, four-phonon scattering, the shift of frequencies with temperature or defects, which may matter more. The values along a, b and c understate the anisotropy: on the same mesh the principal values of S59 at 300 K are 0.128, 0.479 and 2.93 W/(m K).
The formula for the coherence counts beating within one layer, chain or molecular unit as flow, even where no force joins that unit to the next. So it can overstate the conductivity across weak bonds, and with it the mean, which the bar doesn't cover.
For Pb in S59 44% of the rms force isn't harmonic at 300 K, so that element's motion is rough from there.
No separate long-range electric term is added to the phonons, so the splitting of longitudinal from transverse optical modes is missing at Γ and rough near it.
The values are for a perfect crystal, and assume that the phase survives at each temperature.

Wall time and hardware
The test of anharmonicity, the third-order constants and phono3py's three runs, in the learned potential, for S59 (28 atoms in the cell): 468 s on one H100 and 20 CPU cores, both shared with up to five other calculations.




Further known sources of error: the mesh of k-points or wave vectors.